# Phonons of K2Pb2Se3O9 in DFT: K6CaPbSe4O12F2

Calculated with VASP (r²SCAN+rVV10) and phonopy.

## The displacements

| Run | Atom | Displacement (Å) | Energy above the undisplaced cell (meV) | Restoring force over displacement (eV/Å²) | Electronic steps |
| --- | --- | --- | --- | --- | --- |
| 1 | O 1 | 0.0200 −0.0000 −0.0000 | 3.94 | 16.639 | 11 |
| 2 | O 1 | −0.0095 0.0176 0.0000 | 0.25 | 3.716 | 10 |
| 3 | O 1 | −0.0095 0.0058 0.0166 | 1.21 | 7.117 | 11 |
| 4 | O 3 | 0.0200 −0.0000 −0.0000 | 0.92 | 4.318 | 11 |
| 5 | O 3 | −0.0095 0.0176 0.0000 | 3.96 | 19.981 | 10 |
| 6 | O 3 | −0.0095 0.0058 0.0166 | 1.16 | 5.375 | 10 |
| 7 | O 5 | 0.0200 −0.0000 −0.0000 | 4.13 | 22.049 | 11 |
| 8 | O 5 | −0.0095 0.0176 0.0000 | 4.31 | 19.478 | 10 |
| 9 | O 5 | −0.0095 0.0058 0.0166 | 4.84 | 21.069 | 11 |
| 10 | O 11 | 0.0200 −0.0000 −0.0000 | 3.53 | 19.974 | 11 |
| 11 | O 11 | −0.0095 0.0176 0.0000 | 0.80 | 4.323 | 11 |
| 12 | O 11 | −0.0095 0.0058 0.0166 | 1.15 | 6.714 | 11 |
| 13 | O 13 | 0.0200 −0.0000 −0.0000 | 0.09 | 6.238 | 11 |
| 14 | O 13 | −0.0095 0.0176 0.0000 | 5.99 | 26.301 | 10 |
| 15 | O 13 | −0.0095 0.0058 0.0166 | 2.39 | 9.800 | 10 |
| 16 | O 15 | 0.0200 −0.0000 −0.0000 | 1.43 | 8.988 | 10 |
| 17 | O 15 | −0.0095 0.0176 0.0000 | 1.08 | 4.988 | 11 |
| 18 | O 15 | −0.0095 0.0058 0.0166 | 2.05 | 11.166 | 11 |
| 19 | O 17 | 0.0200 −0.0000 −0.0000 | 1.68 | 8.101 | 10 |
| 20 | O 17 | −0.0095 0.0176 0.0000 | 0.54 | 4.464 | 11 |
| 21 | O 17 | −0.0095 0.0058 0.0166 | 3.86 | 16.997 | 11 |
| 22 | O 21 | 0.0200 −0.0000 −0.0000 | 0.47 | 4.122 | 11 |
| 23 | O 21 | −0.0095 0.0176 0.0000 | 3.99 | 19.666 | 10 |
| 24 | O 21 | −0.0095 0.0058 0.0166 | 1.50 | 7.133 | 11 |
| 25 | O 23 | 0.0200 −0.0000 −0.0000 | 3.29 | 18.992 | 11 |
| 26 | O 23 | −0.0095 0.0176 0.0000 | 3.85 | 17.776 | 10 |
| 27 | O 23 | −0.0095 0.0058 0.0166 | 4.12 | 19.676 | 11 |
| 28 | K 37 | 0.0200 −0.0000 −0.0000 | 0.51 | 2.347 | 11 |
| 29 | K 37 | −0.0095 0.0176 0.0000 | 0.51 | 2.379 | 10 |
| 30 | K 37 | −0.0095 0.0058 0.0166 | 0.41 | 2.114 | 10 |
| 31 | K 41 | 0.0200 −0.0000 −0.0000 | 0.47 | 2.490 | 11 |
| 32 | K 41 | −0.0095 0.0176 0.0000 | 0.32 | 1.950 | 10 |
| 33 | K 41 | −0.0095 0.0058 0.0166 | 0.49 | 2.816 | 10 |
| 34 | Se 45 | 0.0200 −0.0000 −0.0000 | 7.25 | 33.440 | 11 |
| 35 | Se 45 | −0.0095 0.0176 0.0000 | 6.93 | 36.684 | 11 |
| 36 | Se 45 | −0.0095 0.0058 0.0166 | 6.53 | 36.299 | 10 |
| 37 | Se 47 | 0.0200 −0.0000 −0.0000 | 7.37 | 35.606 | 11 |
| 38 | Se 47 | −0.0095 0.0176 0.0000 | 7.33 | 36.478 | 11 |
| 39 | Se 47 | −0.0095 0.0058 0.0166 | 6.70 | 31.357 | 10 |
| 40 | Se 49 | 0.0200 −0.0000 −0.0000 | 7.24 | 35.638 | 11 |
| 41 | Se 49 | −0.0095 0.0176 0.0000 | 7.52 | 37.484 | 10 |
| 42 | Se 49 | −0.0095 0.0058 0.0166 | 6.87 | 35.852 | 11 |
| 43 | Pb 57 | 0.0200 −0.0000 −0.0000 | 1.18 | 7.238 | 11 |
| 44 | Pb 57 | −0.0095 0.0176 0.0000 | 1.43 | 7.220 | 10 |
| 45 | Pb 57 | −0.0095 0.0058 0.0166 | 1.28 | 6.979 | 10 |
| 46 | Pb 59 | 0.0200 −0.0000 −0.0000 | 1.22 | 6.689 | 11 |
| 47 | Pb 59 | −0.0095 0.0176 0.0000 | 0.89 | 5.600 | 11 |
| 48 | Pb 59 | −0.0095 0.0058 0.0166 | 1.72 | 7.163 | 10 |
| 49 | O 1 | −0.0200 0.0000 0.0000 | 2.92 | 17.652 | 10 |
| 50 | O 1 | 0.0095 −0.0176 −0.0000 | 1.23 | 3.650 | 11 |
| 51 | O 1 | 0.0095 −0.0058 −0.0166 | 1.66 | 7.190 | 11 |
| 52 | O 3 | −0.0200 0.0000 0.0000 | 0.82 | 4.337 | 10 |
| 53 | O 3 | 0.0095 −0.0176 −0.0000 | 3.75 | 18.560 | 10 |
| 54 | O 3 | 0.0095 −0.0058 −0.0166 | 0.98 | 5.285 | 11 |
| 55 | O 5 | −0.0200 0.0000 0.0000 | 4.35 | 20.365 | 10 |
| 56 | O 5 | 0.0095 −0.0176 −0.0000 | 3.76 | 20.897 | 11 |
| 57 | O 5 | 0.0095 −0.0058 −0.0166 | 3.93 | 22.803 | 11 |
| 58 | O 11 | −0.0200 0.0000 0.0000 | 4.19 | 18.663 | 10 |
| 59 | O 11 | 0.0095 −0.0176 −0.0000 | 0.94 | 4.370 | 11 |
| 60 | O 11 | 0.0095 −0.0058 −0.0166 | 1.54 | 6.748 | 11 |
| 61 | O 13 | −0.0200 0.0000 0.0000 | 2.43 | 6.311 | 11 |
| 62 | O 13 | 0.0095 −0.0176 −0.0000 | 5.15 | 29.420 | 10 |
| 63 | O 13 | 0.0095 −0.0058 −0.0166 | 1.54 | 9.854 | 10 |
| 64 | O 15 | −0.0200 0.0000 0.0000 | 2.14 | 8.860 | 11 |
| 65 | O 15 | 0.0095 −0.0176 −0.0000 | 0.92 | 5.011 | 10 |
| 66 | O 15 | 0.0095 −0.0058 −0.0166 | 2.38 | 10.964 | 10 |
| 67 | O 17 | −0.0200 0.0000 0.0000 | 1.59 | 8.229 | 10 |
| 68 | O 17 | 0.0095 −0.0176 −0.0000 | 1.26 | 4.557 | 10 |
| 69 | O 17 | 0.0095 −0.0058 −0.0166 | 3.14 | 18.028 | 10 |
| 70 | O 21 | −0.0200 0.0000 0.0000 | 1.18 | 4.124 | 10 |
| 71 | O 21 | 0.0095 −0.0176 −0.0000 | 3.61 | 18.361 | 11 |
| 72 | O 21 | 0.0095 −0.0058 −0.0166 | 1.34 | 7.083 | 11 |
| 73 | O 23 | −0.0200 0.0000 0.0000 | 4.07 | 17.858 | 11 |
| 74 | O 23 | 0.0095 −0.0176 −0.0000 | 3.50 | 19.026 | 11 |
| 75 | O 23 | 0.0095 −0.0058 −0.0166 | 4.04 | 21.153 | 11 |
| 76 | K 37 | −0.0200 0.0000 0.0000 | 0.43 | 2.354 | 11 |
| 77 | K 37 | 0.0095 −0.0176 −0.0000 | 0.44 | 2.394 | 11 |
| 78 | K 37 | 0.0095 −0.0058 −0.0166 | 0.43 | 2.133 | 11 |
| 79 | K 41 | −0.0200 0.0000 0.0000 | 0.52 | 2.472 | 10 |
| 80 | K 41 | 0.0095 −0.0176 −0.0000 | 0.46 | 1.966 | 11 |
| 81 | K 41 | 0.0095 −0.0058 −0.0166 | 0.67 | 3.010 | 11 |
| 82 | Se 45 | −0.0200 0.0000 0.0000 | 6.24 | 34.030 | 10 |
| 83 | Se 45 | 0.0095 −0.0176 −0.0000 | 7.02 | 33.156 | 10 |
| 84 | Se 45 | 0.0095 −0.0058 −0.0166 | 7.76 | 35.171 | 11 |
| 85 | Se 47 | −0.0200 0.0000 0.0000 | 6.88 | 35.700 | 10 |
| 86 | Se 47 | 0.0095 −0.0176 −0.0000 | 7.25 | 36.444 | 10 |
| 87 | Se 47 | 0.0095 −0.0058 −0.0166 | 6.19 | 33.108 | 11 |
| 88 | Se 49 | −0.0200 0.0000 0.0000 | 7.13 | 36.260 | 11 |
| 89 | Se 49 | 0.0095 −0.0176 −0.0000 | 7.46 | 37.434 | 11 |
| 90 | Se 49 | 0.0095 −0.0058 −0.0166 | 7.06 | 33.837 | 10 |
| 91 | Pb 57 | −0.0200 0.0000 0.0000 | 1.68 | 7.045 | 11 |
| 92 | Pb 57 | 0.0095 −0.0176 −0.0000 | 1.47 | 7.335 | 10 |
| 93 | Pb 57 | 0.0095 −0.0058 −0.0166 | 1.47 | 6.742 | 11 |
| 94 | Pb 59 | −0.0200 0.0000 0.0000 | 1.44 | 6.541 | 11 |
| 95 | Pb 59 | 0.0095 −0.0176 −0.0000 | 1.33 | 5.475 | 10 |
| 96 | Pb 59 | 0.0095 −0.0058 −0.0166 | 1.17 | 7.321 | 11 |

## The run that the report quotes

```
DAV:   5    -0.973528914483E+03    0.76134E-03   -0.84747E-03  1088   0.466E-01    0.333E-01
DAV:   6    -0.973529199232E+03   -0.28475E-03   -0.45478E-03  1080   0.221E-01    0.177E-01
DAV:   7    -0.973528971649E+03    0.22758E-03   -0.61056E-04  1064   0.152E-01    0.772E-02
DAV:   8    -0.973528959672E+03    0.11977E-04   -0.26850E-04   944   0.606E-02    0.246E-02
DAV:   9    -0.973528957684E+03    0.19880E-05   -0.23628E-05   896   0.204E-02    0.185E-02
DAV:  10    -0.973528955411E+03    0.22729E-05   -0.14072E-05   784   0.164E-02    0.433E-03
DAV:  11    -0.973528954571E+03    0.84052E-06   -0.24457E-06   472   0.121E-02
   1 F= -.97352895E+03 E0= -.97352895E+03  d E =-.475477E-71
```

```
  FREE ENERGIE OF THE ION-ELECTRON SYSTEM (eV)
  ---------------------------------------------------
  free  energy   TOTEN  =      -973.52895457 eV

  energy  without entropy=     -973.52895457  energy(sigma->0) =     -973.52895457
 POSITION                                       TOTAL-FORCE (eV/Angst)
 -----------------------------------------------------------------------------------
      2.72204      6.62838      7.80361        -0.255538     -0.109383     -0.166019
     -2.87830      6.63132      7.80423        -0.009694      0.019711     -0.006328
     -6.70720      9.34179      8.24531        -0.000404      0.007683     -0.005891
     -1.10686      9.33884      8.24469        -0.001800     -0.014959     -0.004673
     -5.53587      6.46142      7.76450         0.028128     -0.020258     -0.024881
      0.06447      6.45848      7.76388        -0.336861      0.146326      0.188664
      1.40979      4.02877      1.33251         0.004183      0.002166      0.005204
      7.01013      4.02582      1.33189        -0.001215      0.002494      0.006692
      0.23847      6.90913      1.81332        -0.012012      0.015818      0.023713
      5.83880      6.90618      1.81270        -0.008717      0.013183      0.021805
      0.04227      1.74194      1.36838         0.022440      0.015144      0.019967
      5.64261      1.73899      1.36776         0.017229      0.015200      0.012324
      4.00089      5.71493      4.79485         0.058232     -0.011298      0.002101
     -1.59945      5.71788      4.79548         0.060110      0.002383      0.017562
      3.80132      3.53236      3.39461         0.016254      0.002068      0.014260
     -1.79902      3.53531      3.39524         0.018648      0.008329      0.023253
      3.97409      3.36230      6.08179        -0.001385      0.012970     -0.037107
     -1.62625      3.36525      6.08241        -0.000842      0.024089     -0.030428
     -5.33967     11.62862      8.20944        -0.019621     -0.012878     -0.017283
      0.26066     11.62567      8.20882        -0.022959     -0.017775     -0.019712
      1.51687      4.24551      7.99366        -0.044963      0.022245     -0.010944
     -4.08347      4.24846      7.99429         0.021843      0.003536      0.004693
     -8.00829     11.66743      8.16748         0.020584      0.001987      0.007445
     -2.40795     11.66448      8.16686         0.024177     -0.004820      0.005469
      4.38641      9.11915      1.58291        -0.017846     -0.003463     -0.004646
     -1.21393      9.12210      1.58354        -0.018061     -0.003057     -0.004447
      2.71089      1.70313      1.41034        -0.020452      0.001291     -0.008294
      8.31122      1.70018      1.40972        -0.025262      0.002125     -0.001623
      3.18123      6.73628      1.77297         0.027325     -0.014249      0.006312
     -2.41911      6.73923      1.77359         0.028783     -0.011947      0.009776
      2.10196      9.83230      6.18196        -0.022860     -0.001825     -0.021085
     -3.49838      9.83525      6.18259        -0.010023     -0.011357     -0.017624
      1.90238      7.64973      4.78172        -0.065471      0.005122     -0.013087
     -3.69796      7.65268      4.78235        -0.045030      0.002418     -0.003877
      1.92918     10.00236      3.49479         0.001947     -0.017659      0.032886
     -3.67115     10.00531      3.49541         0.006454     -0.018814      0.033321
      1.66119      9.25469      8.95247         0.005785     -0.004099     -0.001306
     -3.93915      9.25764      8.95310        -0.004496     -0.002931     -0.000669
      4.24208      4.10997      0.62410        -0.002321      0.006526      0.008825
     -1.35825      4.11292      0.62473        -0.001879      0.001340     -0.005568
      4.31925      4.10949      8.76380        -0.007524      0.014093     -0.003630
     -1.28109      4.11244      8.76442        -0.009051     -0.008642      0.012543
      1.58402      9.25517      0.81278        -0.000697     -0.004222     -0.003580
     -4.01632      9.25812      0.81340        -0.002135     -0.004419     -0.003259
      4.64834      4.13584      4.74122        -0.030332      0.009110      0.032754
     -0.95200      4.13879      4.74184        -0.025270     -0.009247      0.013929
      1.36130      2.52497      2.11273        -0.015284     -0.008494     -0.025004
      6.96163      2.52202      2.11210        -0.005636     -0.009026     -0.024697
      1.41781      5.70758      7.11248         0.720195     -0.052806     -0.030827
     -4.16253      5.71052      7.11311        -0.027849     -0.005518      0.010352
      1.25493      9.22882      4.83536         0.031915     -0.003370     -0.024553
     -4.34540      9.23177      4.83598         0.018494      0.003284     -0.028648
      4.46546      7.65709      2.46409         0.003960      0.005280     -0.006596
     -1.13488      7.66004      2.46472         0.005819      0.003731     -0.014146
     -6.65870     10.84559      7.46510         0.013358     -0.002524      0.026589
     -1.05836     10.84264      7.46447         0.013963      0.021098      0.022871
      1.64693      2.35187      6.50281         0.014803      0.013419      0.009730
      7.24726      2.34892      6.50219         0.011108      0.005680      0.009694
      1.79948      5.71074      3.27883         0.008870      0.015937     -0.015019
     -3.80086      5.71369      3.27946         0.001149      0.014403     -0.021365
      4.10380      7.65392      6.29774        -0.049758     -0.047809      0.050052
     -1.49654      7.65687      6.29837        -0.056739      0.013372     -0.008328
     -6.94433     11.01869      3.07501        -0.012789     -0.009993     -0.010346
     -1.34399     11.01574      3.07439        -0.012977     -0.006718     -0.007296
 -----------------------------------------------------------------------------------
    total drift:                                0.000470      0.000262     -0.000461
```

## Frequencies at the wave vectors that the supercell holds, in THz

(0.500, 0.500, 0.500): 0.78 0.81 1.33 1.35 1.49 1.56 1.72 1.75 1.87 1.91 1.97 2.01 2.17 2.34 2.36 2.43 2.55 2.56 2.64 2.74 2.88 2.88 2.99 3.16 3.24 3.32 3.34 3.41 3.43 3.59 3.60 3.63 3.80 3.87 3.96 4.01 4.04 4.19 4.22 4.36 4.40 4.47 4.51 4.64 4.77 4.79 4.80 4.82 5.25 5.41 5.81 5.89 6.36 6.39 6.74 6.88 7.43 7.54 8.40 8.48 9.75 9.93 9.99 10.22 10.51 10.60 11.13 11.19 11.53 11.55 11.77 12.04 12.83 12.84 13.90 13.91 14.79 14.82 20.69 20.71 21.13 21.16 21.44 21.73 22.14 22.44 22.51 22.75 23.12 23.22 24.02 24.11 24.16 24.24 24.59 24.70

Further known sources of error: the phonons' missing dipole–dipole term.
